# Phonons of ZnCu2I4 in DFT: NaZn6Cu6Ag5I24

Calculated with VASP (r²SCAN+rVV10) and phonopy.

## The displacements

| Run | Atom | Displacement (Å) | Energy above the undisplaced cell (meV) | Restoring force over displacement (eV/Å²) | Electronic steps |
| --- | --- | --- | --- | --- | --- |
| 1 | Cu 1 | −0.0054 0.0161 0.0106 | 0.65 | 3.129 | 14 |
| 2 | Cu 6 | −0.0054 0.0161 0.0106 | 0.66 | 3.136 | 37 |
| 3 | Zn 11 | −0.0054 0.0161 0.0106 | 1.06 | 5.327 | 40 |
| 4 | I 16 | −0.0054 0.0161 0.0106 | 1.43 | 6.197 | 14 |
| 5 | I 16 | −0.0161 −0.0054 −0.0106 | 0.86 | 4.538 | 14 |
| 6 | I 16 | 0.0054 −0.0161 0.0106 | 0.82 | 3.527 | 40 |
| 7 | Cu 1 | 0.0054 −0.0161 −0.0106 | 0.63 | 2.947 | 37 |
| 8 | Cu 6 | 0.0054 −0.0161 −0.0106 | 0.63 | 2.944 | 14 |
| 9 | Zn 11 | 0.0054 −0.0161 −0.0106 | 1.04 | 5.064 | 34 |
| 10 | I 16 | 0.0054 −0.0161 −0.0106 | 1.15 | 6.493 | 33 |
| 11 | I 16 | 0.0161 0.0054 0.0106 | 1.09 | 4.837 | 19 |
| 12 | I 16 | −0.0054 0.0161 −0.0106 | 0.66 | 3.506 | 40 |

## The run that the report quotes

```
DAV:  27    -0.648328105010E+03   -0.22807E-04   -0.53866E-05  5320   0.294E-02    0.533E-02
DAV:  28    -0.648328097236E+03    0.77739E-05   -0.41097E-06  2472   0.168E-02    0.596E-02
DAV:  29    -0.648328094594E+03    0.26416E-05   -0.94283E-07  1792   0.122E-02    0.601E-02
DAV:  30    -0.648328083391E+03    0.11203E-04   -0.15965E-06  1792   0.150E-02    0.500E-02
DAV:  31    -0.648328068509E+03    0.14882E-04   -0.13001E-05  4416   0.192E-02    0.359E-02
DAV:  32    -0.648328067162E+03    0.13472E-05   -0.33329E-06  2368   0.711E-03    0.342E-02
DAV:  33    -0.648328067441E+03   -0.27966E-06   -0.30722E-07  1792   0.456E-03
   1 F= -.64832807E+03 E0= -.64832807E+03  d E =-.746736E-15
```

```
  FREE ENERGIE OF THE ION-ELECTRON SYSTEM (eV)
  ---------------------------------------------------
  free  energy   TOTEN  =      -648.32806744 eV

  energy  without entropy=     -648.32806744  energy(sigma->0) =     -648.32806744
 POSITION                                       TOTAL-FORCE (eV/Angst)
 -----------------------------------------------------------------------------------
     -9.00098      0.00000      2.94924        -0.001285      0.001542      0.000134
     -3.00033     -6.00066      2.94924        -0.000056     -0.000596     -0.000489
     -0.00000     -3.00033      8.84772        -0.003107     -0.003673      0.002116
     -6.00066     -3.00033     -2.94924         0.000313     -0.000288      0.000255
     -3.00033      0.00000      2.94924         0.000339      0.000241      0.000861
     -3.00033      0.00000      8.84772        -0.000863      0.000484     -0.000422
     -9.00098      0.00000     -2.94924         0.000341      0.000646     -0.000491
     -6.00066      3.00033      2.94924        -0.000183      0.000463      0.000027
      0.00000     -3.00033      2.94924         0.000328     -0.000494      0.000587
     -6.00066     -3.00033      2.94924        -0.013302     -0.011419     -0.013393
      0.00000      0.00000      0.00000         0.000147     -0.000167      0.001808
     -6.00066     -0.00000      0.00000        -0.000543      0.001092     -0.000647
     -3.00033      3.00033      5.89848        -0.000538     -0.000026      0.000046
     -6.00066     -6.00066      0.00000         0.042066     -0.043283     -0.037981
     -3.00033     -3.00033      5.89848         0.000563      0.001027      0.000972
     -7.53675     -4.47531      1.44764        -0.037329      0.097554      0.071529
     -4.54179     -1.45887      7.35668        -0.000144      0.001091     -0.007990
     -1.54146      1.54146      1.45820        -0.001727      0.000298     -0.008293
     -7.54212      1.54146      1.45820        -0.000407      0.000721     -0.007917
     -1.54146     -4.45920      1.45820        -0.000616      0.000422     -0.007610
     -1.45887     -7.45952      4.44028         0.000767      0.000502      0.007808
    -10.45985      1.54146     -1.45820         0.001494      0.000362      0.010302
     -4.45920     -4.45920     -1.45820         0.005551     -0.000390      0.003648
     -1.45887     -1.45887      4.44028        -0.000511      0.001113      0.006516
     -7.45952     -1.45887      4.44028         0.003099     -0.008117     -0.002074
     -1.45887      1.45887      7.35668         0.003422     -0.004975     -0.007809
     -4.45920     -7.54212      1.45820         0.008561     -0.007824     -0.008084
     -1.45887     -4.54179      7.35668        -0.003442     -0.004296     -0.009365
    -10.45985      4.45920      1.45820         0.000485     -0.000982     -0.008212
     -4.45920     -1.54146      1.45820        -0.002349     -0.004301     -0.008929
      1.45887     -4.54179      4.44028         0.000025     -0.008826     -0.000388
     -4.54179     -4.54179      4.44028        -0.003975     -0.002892      0.005169
     -4.54179      7.45952      4.44028         0.004898     -0.002405      0.001293
     -7.54212     -1.54146     -1.45820        -0.001090     -0.002057      0.009531
     -4.54179      1.45887      4.44028        -0.000930     -0.000547      0.007493
 -----------------------------------------------------------------------------------
    total drift:                                0.001458      0.000132      0.000514
```

## Frequencies at the wave vectors that the supercell holds, in THz

(−0.200, 0.400, 0.400): 1.06 1.14 1.35 1.43 1.51 1.53 1.71 1.86 2.22 3.17 3.25 3.58 4.02 4.18 4.22 4.30 4.39 4.44 5.08 5.39 5.44

Further known sources of error: the electrons' incomplete convergence.
